# Excerpts of the magnetic runs: Fe2CN2O (part 4 of 4)

These runs are our DFT code's, and start from VASP's structure. Unless another functional is named they are based on r²SCAN, with a Hubbard U where the polymorph has one.

The nominal charges in Fe2CN2O are Fe +2, C +4, N -3 and O -2.

Our DFT code, high-frequency dielectric tensor by linear response in HSE06, polymorph S12, and the hybrid's share of exact exchange
  3.995    0.000    0.014
  0.000    4.018    0.002
  0.014    0.002    6.215
3 / trace = 3 / 14.228 = 0.211
Our DFT code warned that the k-mesh looks too coarse for this response.

On the structure relaxed in r2SCAN+EpsX+D4, polymorph S12 (48 atoms, Cc, 10.269 Å³ an atom). The gaps are between the points of a coarse k-mesh, and so are upper limits
method and order                E (eV)        gap (eV)  net moment (μB)  moments (μB)
r2SCAN+EpsX+D4, lowest order    -84472.74744  3.026     0.0              Fe |m| 3.42 to 3.45
r2SCAN+EpsX+D4, parallel spins  -84472.15161  2.888     64.0             O +0.24,+0.24,+0.24,+0.24,+0.24,+0.24,+0.24,+0.24 Fe |m| 3.46 to 3.48
HSE06+D4, lowest order          -84369.39136  2.325     0.0              Fe |m| 3.38 to 3.42

The lowest order's own cell after that relaxation, and its moments over 0.3 μB, polymorph S12
a =   3.1651   0.0032  -0.0188  (Å; length 3.165)
b =  -0.0057   5.4465  -0.0357  (Å; length 5.447)
c =  -1.4149  -2.7135  28.6207  (Å; length 28.784)
element  fractional position   moment (μB)
Fe       0.4522 0.8623 0.3337  -3.42
Fe       0.8964 0.9797 0.2494  +3.42
Fe       0.7686 0.1902 0.9993  +3.45
Fe       0.8667 0.5971 0.1651  -3.42
Fe       0.9251 0.3622 0.3337  -3.42
Fe       0.3964 0.4797 0.2494  +3.42
Fe       0.2677 0.6901 0.9993  +3.45
Fe       0.3416 0.0971 0.1651  -3.42
Fe       0.6976 0.7904 0.8336  -3.42
Fe       0.1417 0.9079 0.7493  +3.42
Fe       0.0189 0.4408 0.4993  +3.44
Fe       0.1129 0.5254 0.6649  -3.42
Fe       0.1702 0.2904 0.8336  -3.42
Fe       0.6416 0.4079 0.7492  +3.42
Fe       0.5190 0.9407 0.4993  +3.44
Fe       0.5859 0.0253 0.6649  -3.42

Starting structure, polymorph S57 (state S21), from a relaxation in r²SCAN+rVV10 that didn't meet its tolerances
atoms  volume (Å³ an atom)
48     10.079

Our DFT code, linear response in r²SCAN+U, polymorph S57, in a first state, with U in = Fe 4.0 eV, cell repeated 2×1×1
Crystal: 96 atoms, lattice volume = 967.584 Å³
Fe (atom 32 and its equivalents): n₀ = 6.2332, χ₀ = -0.0714 eV⁻¹, χ = -0.0537 eV⁻¹, U = 4.613 eV
Fe (atom 33 and its equivalents): n₀ = 6.2413, χ₀ = -0.0658 eV⁻¹, χ = -0.0513 eV⁻¹, U = 4.251 eV
Fe (atom 34 and its equivalents): n₀ = 6.2180, χ₀ = -0.0764 eV⁻¹, χ = -0.0553 eV⁻¹, U = 4.987 eV
Fe (atom 35 and its equivalents): n₀ = 6.2331, χ₀ = -0.0713 eV⁻¹, χ = -0.0536 eV⁻¹, U = 4.613 eV
Fe (atom 36 and its equivalents): n₀ = 6.2332, χ₀ = -0.0714 eV⁻¹, χ = -0.0537 eV⁻¹, U = 4.613 eV
Fe (atom 37 and its equivalents): n₀ = 6.2413, χ₀ = -0.0658 eV⁻¹, χ = -0.0513 eV⁻¹, U = 4.252 eV
Fe (atom 38 and its equivalents): n₀ = 6.2181, χ₀ = -0.0764 eV⁻¹, χ = -0.0553 eV⁻¹, U = 4.988 eV
Fe (atom 39 and its equivalents): n₀ = 6.2328, χ₀ = -0.0714 eV⁻¹, χ = -0.0536 eV⁻¹, U = 4.614 eV
(the other sites' lines are left out, though they count in each element's mean)

Our DFT code, linear response in r²SCAN+U, polymorph S57, in the lowest state of the search below, with U in = Fe 4.62 eV, cell repeated 2×1×1
Crystal: 96 atoms, lattice volume = 967.584 Å³
Fe (atom 32 and its equivalents): n₀ = 6.2226, χ₀ = -0.0639 eV⁻¹, χ = -0.0496 eV⁻¹, U = 4.513 eV
Fe (atom 33 and its equivalents): n₀ = 6.2305, χ₀ = -0.0589 eV⁻¹, χ = -0.0473 eV⁻¹, U = 4.137 eV
Fe (atom 34 and its equivalents): n₀ = 6.2081, χ₀ = -0.0687 eV⁻¹, χ = -0.0513 eV⁻¹, U = 4.910 eV
Fe (atom 35 and its equivalents): n₀ = 6.2225, χ₀ = -0.0639 eV⁻¹, χ = -0.0495 eV⁻¹, U = 4.514 eV
Fe (atom 36 and its equivalents): n₀ = 6.2225, χ₀ = -0.0639 eV⁻¹, χ = -0.0496 eV⁻¹, U = 4.514 eV
Fe (atom 37 and its equivalents): n₀ = 6.2305, χ₀ = -0.0589 eV⁻¹, χ = -0.0473 eV⁻¹, U = 4.137 eV
Fe (atom 38 and its equivalents): n₀ = 6.2082, χ₀ = -0.0687 eV⁻¹, χ = -0.0513 eV⁻¹, U = 4.912 eV
Fe (atom 39 and its equivalents): n₀ = 6.2222, χ₀ = -0.0639 eV⁻¹, χ = -0.0496 eV⁻¹, U = 4.514 eV
(the other sites' lines are left out, though they count in each element's mean)

U by element, polymorph S57. The U used comes from the state before the last search, as the mean over that element's sites, and the last column is how far it moves when recalculated in that search's lowest state
element  U used (eV)  from             change (eV)
Fe       4.62         linear response  -0.1

Occupation-matrix control in r²SCAN+U, polymorph S57, Fe with 6 electrons: 9 of 9 starts converged (the shell has 5 high-spin fillings), and the lowest 9 are listed
start                         above lowest (eV an ion)  gap (eV)  moments (μB)
↑ z2 xz yz x2-y2 xy, ↓ yz     0.0000                    2.52      O |m| 0.19 to 0.19 Fe |m| 3.47 to 3.49
↑ z2 xz yz x2-y2 xy, ↓ xz     0.0000                    2.52      O |m| 0.19 to 0.19 Fe |m| 3.47 to 3.49
↑ z2 xz yz x2-y2 xy, ↓ x2-y2  0.0000                    2.52      O |m| 0.19 to 0.19 Fe |m| 3.47 to 3.49
↑ z2 xz yz x2-y2 xy, ↓ xy     0.0055                    2.55      O |m| 0.19 to 0.19 Fe |m| 3.47 to 3.49
↑ z2 xz yz x2-y2 xy, ↓ z2     0.0055                    2.55      O |m| 0.19 to 0.19 Fe |m| 3.47 to 3.49
↑ yz x2-y2 xy, ↓ yz x2-y2 xy  1.0383                    3.37      Fe |m| 0.00 to 0.00
↑ xz yz x2-y2 xy, ↓ yz xy     1.1286                    1.76      Fe |m| 1.79 to 1.81
↑ z2 xz yz xy, ↓ yz xy        1.1318                    1.79      Fe |m| 1.78 to 1.81
↑ xz yz xy, ↓ xz yz xy        1.8583                    3.40      Fe |m| 0.00 to 0.00

The routes to the ground state at that U, polymorph S57. Each is named for its start, which the run is free to leave. The fillings tried have the nominal charge's count of electrons, or one within an electron of it. Where none of them beat the state that the search began with, an element's lowest filling is that state's
route                          E (eV)         gap (eV)  moments (μB)
lowest of all                  -84475.45678   3.13      Fe |m| 3.44 to 3.46
each element's lowest filling  -84474.93252   2.524     O +0.19,+0.19,+0.19,+0.19,+0.19,+0.19,+0.19,+0.19 Fe |m| 3.47 to 3.49
Our code's search              -84475.45678   3.13      Fe |m| 3.44 to 3.46
U-ramping                      not converged            none

Unlike fillings after relaxation of the cell and atoms in r²SCAN+U+D4, polymorph S57. The spin orders are calculated on filling 2
state      atoms  volume (Å³ an atom)  space group  E (eV)        gap (eV)  moments (μB)
filling 1  48     10.724               P2_1/c       -84481.37395  2.341     O +0.16,+0.16,+0.16,+0.16,+0.16,+0.16,+0.16,+0.16 Fe |m| 3.49 to 3.50
filling 2  48     10.727               P2_1/c       -84481.37434  2.334     O +0.16,+0.16,+0.16,+0.16,+0.16,+0.16,+0.16,+0.16 Fe |m| 3.49 to 3.50
filling 3  48     9.97                 C2/m         -84464.1842   3.43      Fe |m| 0.00 to 0.00

The same in HSE06+D4, polymorph S57
state      E (eV)        gap (eV)  moments (μB)
filling 2  -84368.31105  2.348     O +0.23,+0.23,+0.23,+0.23,+0.23,+0.23,+0.23,+0.23 Fe |m| 3.47 to 3.48
filling 3  -84348.47424  3.266     Fe |m| 0.00 to 0.00

The primitive cell to which the supercells and wavevectors below refer, and its spins, polymorph S57
a =   3.2180  -0.0052  -0.0259  (Å; length 3.218)
b =   0.0086   5.5336  -0.0112  (Å; length 5.534)
c =   0.2630   2.3492  28.9089  (Å; length 29.005)
element  fractional position   moment (μB)
Fe       0.7406 0.6168 0.1664  +3.49
Fe       0.2475 0.7443 0.2510  +3.50
Fe       0.2417 0.9910 0.5010  +3.50
Fe       0.2390 0.3720 0.3355  +3.49
Fe       0.2552 0.1167 0.1664  +3.49
Fe       0.7474 0.2442 0.2510  +3.50
Fe       0.7422 0.4909 0.5010  +3.50
Fe       0.7539 0.8719 0.3355  +3.49
Fe       0.2373 0.6169 0.6664  +3.49
Fe       0.7443 0.7446 0.7510  +3.50
Fe       0.7478 0.9938 0.0009  +3.50
Fe       0.7362 0.3722 0.8355  +3.49
Fe       0.7524 0.1169 0.6664  +3.49
Fe       0.2443 0.2447 0.7509  +3.50
Fe       0.2484 0.4938 0.0009  +3.50
Fe       0.2511 0.8722 0.8355  +3.49

Collinear spin orders in r²SCAN+U, polymorph S57: the lowest 14 of 31, each against parallel spins in its own supercell (rows of the matrix on the primitive cell)
supercell    spins                             above parallel (meV a primitive cell)  gap (eV)
100/010/001  duudduudduudduud                  -417.391                               3.00
100/010/001  duudduudddudduud                  -373.512                               2.89
100/010/001  uuuduuuddudududu                  -359.108                               2.92
100/010/001  ddudddudduudduud                  -352.888                               2.75
100/010/001  ududuuuddddududu                  -335.721                               3.05
100/010/001  duddduddudduuddu                  -280.730                               2.72
100/020/001  duuududddduuudduuuddduuduuddduud  -198.474                               2.88
200/010/001  uuuuuuddudduuduudddddduuddduuddd  -174.787                               2.99
100/020/001  uddudududddudududduduududuududud  -164.087                               2.68
100/020/001  uuuuuudduddduudddudddduuduuuuduu  -155.461                               2.67
100/010/001  ddduuuuduudddduu                  -154.507                               2.70
100/010/001  uuudddduddduudud                  -153.066                               2.88
200/010/001  dduuddududduduuuuudduududuuduudd  -149.832                               2.97
100/020/001  ddddduudddduududuuduuduuuuuddddu  -139.613                               2.72

The order that is called the lowest from here on, polymorph S57
duudduudduudduud in 100/010/001

Heisenberg fit, E = −Σ J s·s′ over pairs of unit spins within 7.0 Å, polymorph S57: 31 orders, rms energy 190.204 meV, rms miss of an order that is left out 15.855 meV
pair   distance (Å)  pairs a cell  J (meV)         error (meV)
Fe–Fe  3.05–3.08     24            0.923           0.399
Fe–Fe  3.18–3.23     48            1.250           0.209
Fe–Fe  4.41–4.47     24            -3.750          0.195
Fe–Fe  5.07–5.17     24            -3.633          0.338
Fe–Fe  5.21–5.24     12            0.210           0.440
Fe–Fe  5.44–5.53     72            0.014           0.176
Fe–Fe  5.56–5.61     24            1.739           0.321
Fe–Fe  5.99–6.04     16            -2.667          0.267
Fe–Fe  6.10–6.15     20            -0.667          0.244
Fe–Fe  6.40–6.44     48            -0.282          0.107
Fe–Fe  6.72–6.77     16            0.212           0.284
Fe–Fe  6.85–6.94     52            -0.299          0.189
Fe–Fe  6.96–6.97     4             not determined

Our DFT code, HSE06, polymorph S57, the lowest order, run in supercell 100/010/001
Crystal: 48 atoms, lattice volume = 514.913 Å³
Magnetization: 0.0000 μB (208.0000 up, 208.0000 down)
Absolute magnetization: 61.0312 μB (∫|ρ↑−ρ↓|, with the PAW one-centre terms)
E sigma→0 (E₀):  -84357.480732 eV

Our DFT code, HSE06, polymorph S57, a rival (duudduudddudduud in 100/010/001), run in supercell 100/010/001
Crystal: 48 atoms, lattice volume = 514.913 Å³
Magnetization: -8.0000 μB (204.0000 up, 212.0000 down)
Absolute magnetization: 61.4311 μB (∫|ρ↑−ρ↓|, with the PAW one-centre terms)
E sigma→0 (E₀):  -84357.439504 eV

That rival above the lowest order, polymorph S57. It is the closest among the orders that fit one supercell with the lowest, kept their moments before the hybrid and differ from it in the fitted pairs' alignments. The hybrid's difference is rounded to a hundredth of a meV
functional  meV a primitive cell
r²SCAN+U    43.879
HSE06       41.230

Classical Monte Carlo on the fitted couplings, without anisotropy, polymorph S57. Those that aren't determined keep the damped fit's own values. The order parameter m is the root of the spins' share in their strongest wavevector, and the other columns are the largest cell's. χ is from the net moment's mean square with nothing subtracted, so in a cell with a net moment it grows with the cell
T (K)  m, 1024 spins  m, 1920 spins  m, 4096 spins  C (k_B a spin)  χ (μB/T a spin)  net moment / saturation  wavevector
34.4   0.886          0.886          0.886          1.11            0.024            0.008                    0 0 0
45.6   0.844          0.843          0.842          1.27            0.0255           0.010                    0 0 0
56.4   0.799          0.799          0.795          1.39            0.0276           0.011                    0 0 0
74.9   0.702          0.701          0.699          1.56            0.0251           0.012                    0 0 0
92.6   0.569          0.577          0.571          1.77            0.0238           0.013                    0 0 0
123    0.259          0.208          0.157          1.00            0.0153           0.012                    0 0 0
152    0.214          0.165          0.120          0.28            0.0137           0.012                    0 0.125 0.5
202    0.207          0.154          0.109          0.11            0.01             0.012                    0 0.125 0
268    0.204          0.152          0.106          0.05            0.00765          0.013                    0.062 0.125 0.5

Peaks in that Monte Carlo, polymorph S57
spins  peak of m's variance (K)  maximum of smoothed C (K)  its height (k_B a spin)
1024   104.32                    99.4                       1.76
1920   111.94                    107                        1.87
4096   113.31                    107                        2.00
peak of m's variance for 8 sets of couplings drawn from the fit's errors, each cooled through half as many temperatures, 1024 spins (K): 115.51, 104.3, 98.89, 110.07, 98.45, 89.78, 107.17, 99.64
their standard deviation (K): 8.01
m at the lowest temperature (2 K), from the smallest cell to the largest: 0.994, 0.994, 0.994
the largest cell's strongest wavevector at the 53 temperatures below the peak: 0 0 0 at 53
its highest m there: 0.994

The lowest order after its own relaxation in r²SCAN+U+D4, polymorph S57
state         atoms  volume (Å³ an atom)  space group  E (eV)        gap (eV)  moments (μB)
lowest order  48     10.679               P2_1/c       -84481.80279  3.035     Fe |m| 3.46 to 3.47



Our DFT code, the lowest of the runs with spin–orbit coupling, polymorph S57. Fully relativistic potentials give this energy a zero of its own.
  R²SCAN+U gives a shell that isn't half full too little orbital moment, in an f shell by several times, so its orbital and total
  moments here are unreliable
Magnetization: |M| = 0.0016 μB,  M = (-0.0011, +0.0011, +0.0001) μB
E sigma→0 (E₀):  -84456.002226 eV
--- Hubbard shell moments (per corrected site; Tr N in electrons; μ in μ_B) ---
  shell 0 (Fe): Tr N=6.2183  μ_S=(-2.6367, -2.6365, +0.0002)  μ_L=(-0.0437, -0.0331, +0.0091)  μ=(-2.6804, -2.6695, +0.0093)
  shell 1 (Fe): Tr N=6.2213  μ_S=(+2.6453, +2.6457, +0.0002)  μ_L=(+0.0278, +0.0444, +0.0073)  μ=(+2.6731, +2.6901, +0.0075)
  shell 2 (Fe): Tr N=6.2121  μ_S=(+2.6294, +2.6291, -0.0002)  μ_L=(+0.0392, +0.0286, -0.0089)  μ=(+2.6685, +2.6578, -0.0091)
  shell 3 (Fe): Tr N=6.2183  μ_S=(-2.6368, -2.6366, -0.0001)  μ_L=(-0.0375, -0.0267, -0.0053)  μ=(-2.6743, -2.6633, -0.0054)
  shell 4 (Fe): Tr N=6.2183  μ_S=(-2.6368, -2.6366, -0.0001)  μ_L=(-0.0375, -0.0267, -0.0053)  μ=(-2.6743, -2.6633, -0.0054)
  (the other shells' lines are left out)

Our DFT code, high-frequency dielectric tensor by linear response in HSE06, polymorph S57, and the hybrid's share of exact exchange
  4.000    0.000    0.021
  0.000    4.030    0.016
  0.021    0.016    6.195
3 / trace = 3 / 14.225 = 0.211
Our DFT code warned that the k-mesh looks too coarse for this response.

On the structure relaxed in r2SCAN+EpsX+D4, polymorph S57 (48 atoms, P2_1/c, 10.274 Å³ an atom). The gaps are between the points of a coarse k-mesh, and so are upper limits
method and order                E (eV)        gap (eV)  net moment (μB)  moments (μB)
r2SCAN+EpsX+D4, lowest order    -84472.70145  3.081     0.0              Fe |m| 3.42 to 3.45
r2SCAN+EpsX+D4, parallel spins  -84472.1879   2.882     64.0             O +0.24,+0.24,+0.24,+0.24,+0.24,+0.24,+0.24,+0.24 Fe |m| 3.46 to 3.48
HSE06+D4, lowest order          -84369.33652  2.393     0.0              Fe |m| 3.39 to 3.42

The lowest order's own cell after that relaxation, and its moments over 0.3 μB, polymorph S57
a =   3.1661  -0.0050  -0.0263  (Å; length 3.166)
b =   0.0086   5.4467  -0.0161  (Å; length 5.447)
c =   0.2526   2.2862  28.5871  (Å; length 28.680)
element  fractional position   moment (μB)
Fe       0.7344 0.6159 0.1667  -3.42
Fe       0.2467 0.7440 0.2510  +3.42
Fe       0.2437 0.9906 0.5010  +3.45
Fe       0.2336 0.3722 0.3352  -3.42
Fe       0.2597 0.1159 0.1667  -3.42
Fe       0.7467 0.2441 0.2510  +3.42
Fe       0.7439 0.4905 0.5010  +3.45
Fe       0.7590 0.8722 0.3352  -3.42
Fe       0.2313 0.6161 0.6667  -3.42
Fe       0.7446 0.7442 0.7510  +3.42
Fe       0.7466 0.9955 0.0009  +3.45
Fe       0.7308 0.3723 0.8352  -3.42
Fe       0.7584 0.1161 0.6667  -3.42
Fe       0.2446 0.2442 0.7510  +3.42
Fe       0.2469 0.4955 0.0009  +3.45
Fe       0.2579 0.8724 0.8352  -3.42

Starting structure, polymorph S6, from a relaxation in r²SCAN+rVV10 that didn't meet its tolerances
atoms  volume (Å³ an atom)
48     10.022

Our DFT code, linear response in r²SCAN+U, polymorph S6, in a first state, with U in = Fe 4.0 eV, cell repeated 2×1×1
Crystal: 96 atoms, lattice volume = 962.121 Å³
Fe (atom 32 and its equivalents): n₀ = 6.2347, χ₀ = -0.0720 eV⁻¹, χ = -0.0540 eV⁻¹, U = 4.627 eV
Fe (atom 33 and its equivalents): n₀ = 6.2434, χ₀ = -0.0658 eV⁻¹, χ = -0.0513 eV⁻¹, U = 4.261 eV
Fe (atom 34 and its equivalents): n₀ = 6.2164, χ₀ = -0.0786 eV⁻¹, χ = -0.0563 eV⁻¹, U = 5.024 eV
Fe (atom 35 and its equivalents): n₀ = 6.2339, χ₀ = -0.0719 eV⁻¹, χ = -0.0539 eV⁻¹, U = 4.617 eV
Fe (atom 36 and its equivalents): n₀ = 6.2344, χ₀ = -0.0721 eV⁻¹, χ = -0.0540 eV⁻¹, U = 4.623 eV
Fe (atom 37 and its equivalents): n₀ = 6.2435, χ₀ = -0.0658 eV⁻¹, χ = -0.0513 eV⁻¹, U = 4.262 eV
Fe (atom 38 and its equivalents): n₀ = 6.2167, χ₀ = -0.0785 eV⁻¹, χ = -0.0563 eV⁻¹, U = 5.022 eV
Fe (atom 39 and its equivalents): n₀ = 6.2338, χ₀ = -0.0725 eV⁻¹, χ = -0.0542 eV⁻¹, U = 4.646 eV
(the other sites' lines are left out, though they count in each element's mean)

Our DFT code, linear response in r²SCAN+U, polymorph S6, in the lowest state of the search below, with U in = Fe 4.63 eV, cell repeated 2×1×1
Crystal: 96 atoms, lattice volume = 962.121 Å³
Fe (atom 32 and its equivalents): n₀ = 6.2235, χ₀ = -0.0645 eV⁻¹, χ = -0.0499 eV⁻¹, U = 4.535 eV
Fe (atom 33 and its equivalents): n₀ = 6.2324, χ₀ = -0.0587 eV⁻¹, χ = -0.0472 eV⁻¹, U = 4.142 eV
Fe (atom 34 and its equivalents): n₀ = 6.2088, χ₀ = -0.0699 eV⁻¹, χ = -0.0520 eV⁻¹, U = 4.932 eV
Fe (atom 35 and its equivalents): n₀ = 6.2230, χ₀ = -0.0645 eV⁻¹, χ = -0.0499 eV⁻¹, U = 4.525 eV
Fe (atom 36 and its equivalents): n₀ = 6.2233, χ₀ = -0.0646 eV⁻¹, χ = -0.0499 eV⁻¹, U = 4.530 eV
Fe (atom 37 and its equivalents): n₀ = 6.2325, χ₀ = -0.0587 eV⁻¹, χ = -0.0472 eV⁻¹, U = 4.143 eV
Fe (atom 38 and its equivalents): n₀ = 6.2085, χ₀ = -0.0699 eV⁻¹, χ = -0.0520 eV⁻¹, U = 4.936 eV
Fe (atom 39 and its equivalents): n₀ = 6.2230, χ₀ = -0.0645 eV⁻¹, χ = -0.0499 eV⁻¹, U = 4.541 eV
(the other sites' lines are left out, though they count in each element's mean)

U by element, polymorph S6. The U used comes from the state before the last search, as the mean over that element's sites, and the last column is how far it moves when recalculated in that search's lowest state
element  U used (eV)  from             change (eV)
Fe       4.63         linear response  -0.1

Occupation-matrix control in r²SCAN+U, polymorph S6, Fe with 6 electrons: 9 of 9 starts converged (the shell has 5 high-spin fillings), and the lowest 9 are listed
start                         above lowest (eV an ion)  gap (eV)  moments (μB)
↑ z2 xz yz x2-y2 xy, ↓ xz     0.0000                    2.51      O |m| 0.19 to 0.19 Fe |m| 3.47 to 3.50
↑ z2 xz yz x2-y2 xy, ↓ yz     0.0013                    2.15      O |m| 0.19 to 0.19 Fe |m| 3.47 to 3.49
↑ z2 xz yz x2-y2 xy, ↓ x2-y2  0.0013                    2.15      O |m| 0.19 to 0.19 Fe |m| 3.47 to 3.49
↑ z2 xz yz x2-y2 xy, ↓ xy     0.0027                    2.15      O |m| 0.19 to 0.19 Fe |m| 3.47 to 3.49
↑ z2 xz yz x2-y2 xy, ↓ z2     0.0027                    2.15      O |m| 0.19 to 0.19 Fe |m| 3.47 to 3.49
↑ yz x2-y2 xy, ↓ yz x2-y2 xy  1.0197                    3.25      Fe |m| 0.00 to 1.77
↑ xz yz x2-y2 xy, ↓ yz xy     1.1082                    1.79      Fe |m| 1.79 to 1.82
↑ xz yz x2-y2 xy, ↓ xz xy     1.1157                    1.63      Fe |m| 1.78 to 1.82
↑ xz yz xy, ↓ xz yz xy        1.8225                    3.40      Fe |m| 0.00 to 0.00

The routes to the ground state at that U, polymorph S6. Each is named for its start, which the run is free to leave. The fillings tried have the nominal charge's count of electrons, or one within an electron of it. Where none of them beat the state that the search began with, an element's lowest filling is that state's
route                          E (eV)         gap (eV)  moments (μB)
lowest of all                  -84475.25485   3.127     Fe |m| 3.44 to 3.46
each element's lowest filling  -84474.5698    2.514     O +0.19,+0.19,+0.19,+0.19,+0.19,+0.19,+0.19,+0.19 Fe |m| 3.47 to 3.50
Our code's search              -84475.25485   3.127     Fe |m| 3.44 to 3.46
U-ramping                      not converged            none

Unlike fillings after relaxation of the cell and atoms in r²SCAN+U+D4, polymorph S6. The spin orders are calculated on filling 1
state      atoms  volume (Å³ an atom)  space group  E (eV)        gap (eV)  moments (μB)
filling 1  48     10.732               P1           -84481.25961  2.34      O +0.16,+0.16,+0.16,+0.16,+0.16,+0.16,+0.16,+0.16 Fe |m| 3.49 to 3.50
filling 2  48     9.979                P1           -84464.03944  3.271     Fe |m| 0.00 to 1.78

The same in HSE06+D4, polymorph S6
state      E (eV)        gap (eV)  moments (μB)
filling 1  -84368.21519  2.362     O +0.23,+0.23,+0.23,+0.23,+0.23,+0.23,+0.23,+0.23 Fe |m| 3.47 to 3.48
filling 2  -84348.69407  3.147     Fe |m| 0.00 to 1.77

The primitive cell to which the supercells and wavevectors below refer, and its spins, polymorph S6
a =   3.2175   0.0029   0.0144  (Å; length 3.218)
b =  -0.0044   5.5348   0.0105  (Å; length 5.535)
c =  -0.1751  -1.9260  28.9227  (Å; length 28.987)
element  fractional position   moment (μB)
Fe       0.2312 0.4492 0.8344  +3.49
Fe       0.7382 0.2577 0.7499  +3.50
Fe       0.7528 0.0015 0.9999  +3.50
Fe       0.2443 0.0660 0.6654  +3.49
Fe       0.7470 0.9493 0.8344  +3.49
Fe       0.2380 0.7578 0.7499  +3.50
Fe       0.2528 0.5015 0.9999  +3.50
Fe       0.7286 0.5659 0.6654  +3.49
Fe       0.7508 0.4344 0.3345  +3.49
Fe       0.2571 0.2429 0.2500  +3.50
Fe       0.2440 0.0000 0.5000  +3.50
Fe       0.7635 0.0514 0.1655  +3.49
Fe       0.2659 0.9344 0.3345  +3.49
Fe       0.7572 0.7428 0.2500  +3.50
Fe       0.7441 0.5001 0.5000  +3.50
Fe       0.2485 0.5515 0.1655  +3.49

Collinear spin orders in r²SCAN+U, polymorph S6: the lowest 14 of 27, each against parallel spins in its own supercell (rows of the matrix on the primitive cell)
supercell    spins                             above parallel (meV a primitive cell)  gap (eV)
100/010/001  duudduudduudduud                  -548.324                               3.00
100/010/001  duudduudddudduud                  -504.537                               2.89
100/010/001  ddudddudduudduud                  -483.694                               2.75
100/010/001  duuudduuuudduudd                  -478.435                               2.95
100/010/001  duddduddudduuddu                  -346.750                               2.73
100/010/001  dddduuuduuuudddd                  -323.268                               2.74
110/020/001  uuudduududddududddduudduduuudddu  -255.145                               2.82
100/011/002  uudduduuuduudddudduududddududuud  -251.250                               2.73
100/010/001  uuudduduuuudduuu                  -240.913                               2.60
100/010/001  uduududddudduuuu                  -222.809                               2.88
101/010/002  dddudduuududduuuuuudduddduduudud  -222.376                               2.86
100/010/001  uuuudddduuuudddd                  -219.209                               2.83
100/010/001  udddduduududdudu                  -217.932                               2.69
101/010/002  uuudduudududuuuududuuddudddudddd  -205.481                               2.92

The order that is called the lowest from here on, polymorph S6
duudduudduudduud in 100/010/001

Heisenberg fit, E = −Σ J s·s′ over pairs of unit spins within 7.0 Å, polymorph S6: 27 orders, rms energy 262.957 meV, rms miss of an order that is left out 26.824 meV
pair   distance (Å)  pairs a cell  J (meV)  error (meV)
Fe–Fe  3.05–3.08     24            1.293    0.764
Fe–Fe  3.18–3.23     48            0.307    0.500
Fe–Fe  4.41–4.47     24            -3.965   0.400
Fe–Fe  4.79–4.79     8             -18.363  1.135
Fe–Fe  5.21–5.24     12            -0.873   1.160
Fe–Fe  5.44–5.53     72            -0.102   0.363
Fe–Fe  5.56–5.61     24            2.919    0.762
Fe–Fe  5.71–5.81     48            -1.240   0.238
Fe–Fe  6.10–6.15     12            -0.221   0.564
Fe–Fe  6.40–6.44     48            -0.086   0.269
Fe–Fe  6.88–6.96     24            0.271    0.564

Our DFT code, HSE06, polymorph S6, the lowest order, run in supercell 100/010/001
Crystal: 48 atoms, lattice volume = 515.146 Å³
Magnetization: 0.0000 μB (208.0000 up, 208.0000 down)
Absolute magnetization: 60.9730 μB (∫|ρ↑−ρ↓|, with the PAW one-centre terms)
E sigma→0 (E₀):  -84357.557267 eV

Our DFT code, HSE06, polymorph S6, a rival (duudduudddudduud in 100/010/001), run in supercell 100/010/001
Crystal: 48 atoms, lattice volume = 515.146 Å³
Magnetization: -8.0000 μB (204.0000 up, 212.0000 down)
Absolute magnetization: 61.3743 μB (∫|ρ↑−ρ↓|, with the PAW one-centre terms)
E sigma→0 (E₀):  -84357.516187 eV

That rival above the lowest order, polymorph S6. It is the closest among the orders that fit one supercell with the lowest, kept their moments before the hybrid and differ from it in the fitted pairs' alignments. The hybrid's difference is rounded to a hundredth of a meV
functional  meV a primitive cell
r²SCAN+U    43.787
HSE06       41.080

Classical Monte Carlo on the fitted couplings, without anisotropy, polymorph S6. The order parameter m is the root of the spins' share in their strongest wavevector, and the other columns are the largest cell's. χ is from the net moment's mean square with nothing subtracted, so in a cell with a net moment it grows with the cell
T (K)  m, 1024 spins  m, 1920 spins  m, 4096 spins  C (k_B a spin)  χ (μB/T a spin)  net moment / saturation  wavevector
36.9   0.884          0.883          0.882          1.15            0.0154           0.007                    0 0 0
49     0.840          0.839          0.838          1.30            0.0143           0.007                    0 0 0
60.6   0.795          0.792          0.790          1.41            0.0128           0.008                    0 0 0
77     0.715          0.714          0.710          1.39            0.0116           0.008                    0 0 0
99.4   0.573          0.566          0.566          1.48            0.0112           0.009                    0 0 0
132    0.253          0.192          0.150          0.99            0.0128           0.011                    0 0 0
163    0.211          0.162          0.117          0.36            0.00898          0.011                    0 0.125 0.5
217    0.206          0.154          0.108          0.26            0.00747          0.011                    0 0.125 0
287    0.204          0.152          0.106          0.11            0.00753          0.013                    0 0.125 0

Peaks in that Monte Carlo, polymorph S6
spins  peak of m's variance (K)  maximum of smoothed C (K)  its height (k_B a spin)
1024   115.15                    115                        1.75
1920   117.87                    99.4                       1.59
4096   121.02                    115                        2.02
peak of m's variance for 8 sets of couplings drawn from the fit's errors, each cooled through half as many temperatures, 1024 spins (K): 73.01, 107.72, 41.78, 107.08, 107.37, 96.82, 121.65, 119.82
their standard deviation (K): 26.93
m at the lowest temperature (2 K), from the smallest cell to the largest: 0.994, 0.994, 0.994
the largest cell's strongest wavevector at the 51 temperatures below the peak: 0 0 0 at 51
its highest m there: 0.994

The lowest order after its own relaxation in r²SCAN+U+D4, polymorph S6
state         atoms  volume (Å³ an atom)  space group  E (eV)       gap (eV)  moments (μB)
lowest order  48     10.672               P1           -84481.8224  3.055     Fe |m| 3.46 to 3.47


Our DFT code, the lowest of the runs with spin–orbit coupling, polymorph S6. Fully relativistic potentials give this energy a zero of its own.
  R²SCAN+U gives a shell that isn't half full too little orbital moment, in an f shell by several times, so its orbital and total
  moments here are unreliable
Magnetization: |M| = 0.0011 μB,  M = (+0.0011, +0.0000, -0.0000) μB
E sigma→0 (E₀):  -84456.020348 eV
--- Hubbard shell moments (per corrected site; Tr N in electrons; μ in μ_B) ---
  shell 0 (Fe): Tr N=6.2199  μ_S=(-3.7264, -0.0129, -0.0040)  μ_L=(-0.0570, +0.0045, -0.0102)  μ=(-3.7834, -0.0084, -0.0142)
  shell 1 (Fe): Tr N=6.2208  μ_S=(+3.7423, +0.0131, +0.0037)  μ_L=(+0.0397, +0.0004, -0.0009)  μ=(+3.7820, +0.0135, +0.0028)
  shell 2 (Fe): Tr N=6.2161  μ_S=(+3.7124, +0.0129, +0.0035)  μ_L=(+0.0552, -0.0017, -0.0099)  μ=(+3.7675, +0.0112, -0.0064)
  shell 3 (Fe): Tr N=6.2201  μ_S=(-3.7262, -0.0129, -0.0040)  μ_L=(-0.0569, +0.0045, -0.0102)  μ=(-3.7831, -0.0084, -0.0142)
  shell 4 (Fe): Tr N=6.2201  μ_S=(-3.7262, -0.0132, -0.0035)  μ_L=(-0.0571, -0.0048, +0.0100)  μ=(-3.7833, -0.0180, +0.0065)
  (the other shells' lines are left out)



Our DFT code, high-frequency dielectric tensor by linear response in HSE06, polymorph S6, and the hybrid's share of exact exchange
  3.997   -0.000   -0.017
 -0.000    4.002    0.004
 -0.017    0.004    6.252
3 / trace = 3 / 14.250 = 0.211
Our DFT code warned that the k-mesh looks too coarse for this response.

On the structure relaxed in r2SCAN+EpsX+D4, polymorph S6 (48 atoms, P1, 10.271 Å³ an atom). The gaps are between the points of a coarse k-mesh, and so are upper limits
method and order                E (eV)        gap (eV)  net moment (μB)  moments (μB)
r2SCAN+EpsX+D4, lowest order    -84472.782    3.023     0.0              Fe |m| 3.41 to 3.44
r2SCAN+EpsX+D4, parallel spins  -84472.08864  2.881     64.0             O +0.24,+0.24,+0.24,+0.24,+0.24,+0.24,+0.24,+0.24 Fe |m| 3.46 to 3.48
HSE06+D4, lowest order          -84369.43388  2.312     0.0              Fe |m| 3.38 to 3.40

The lowest order's own cell after that relaxation, and its moments over 0.3 μB, polymorph S6
a =   3.1640   0.0028   0.0156  (Å; length 3.164)
b =  -0.0044   5.4485  -0.0024  (Å; length 5.448)
c =  -0.1600  -1.9622  28.5985  (Å; length 28.666)
element  fractional position   moment (μB)
Fe       0.2285 0.4479 0.8343  -3.42
Fe       0.7419 0.2556 0.7499  +3.42
Fe       0.7499 0.0009 0.9999  +3.44
Fe       0.2557 0.0631 0.6656  -3.42
Fe       0.7569 0.9481 0.8343  -3.42
Fe       0.2420 0.7556 0.7500  +3.42
Fe       0.2496 0.5009 0.9999  +3.44
Fe       0.7270 0.5633 0.6656  -3.42
Fe       0.7405 0.4372 0.3342  -3.42
Fe       0.2536 0.2451 0.2499  +3.42
Fe       0.2459 0.0006 0.5000  +3.44
Fe       0.7665 0.0529 0.1656  -3.42
Fe       0.2678 0.9371 0.3343  -3.42
Fe       0.7536 0.7450 0.2499  +3.42
Fe       0.7456 0.5006 0.5000  +3.44
Fe       0.2395 0.5528 0.1656  -3.42
